# Inelastic neutron scattering: Ce2Zn3Te4F6, polymorph S5

The nominal charges in Ce2Zn3Te4F6 are Ce +4, Zn +2, Te -2 and F -1.

Inelastic neutron scattering of polymorph S5: peaks of a powder's coherent one-phonon spectrum at 20 K, from the learned potential's phonons, averaged over Q from 2 to 10 1/Å
A peak is a bin, 0.70 meV wide, that stands over three combined standard errors above the dip between it and any higher one. The search starts after the first bin that lies wholly above 0.1 THz, and at most the ten highest are listed.
| Energy (meV) | THz | S (fm² per meV and atom) | Standard error of S over ten batches of directions |
| --- | --- | --- | --- |
| 5.2 | 1.27 | 0.1915 | ±0.0030 |
| 15.0 | 3.63 | 0.0734 | ±0.0010 |
| 17.1 | 4.14 | 0.0755 | ±0.0013 |
| 18.5 | 4.47 | 0.0615 | ±0.0012 |
| 22.0 | 5.32 | 0.0659 | ±0.0010 |
| 23.4 | 5.65 | 0.0889 | ±0.0016 |
| 26.2 | 6.33 | 0.0822 | ±0.0008 |
| 29.0 | 7.00 | 0.0764 | ±0.0007 |
| 32.5 | 7.85 | 0.0621 | ±0.0014 |
| 38.0 | 9.20 | 0.0545 | ±0.0009 |

Limits and warnings
The bars cover the sampling alone. Incoherent scattering, absorption, scattering by several phonons and the modes' widths are left out, as is which Q and E an instrument can reach.
In S5 49% of the rms force at 600 K isn't harmonic, so its values at that temperature and above are rough.
No separate long-range electric term is added to the phonons, so the splitting of longitudinal from transverse optical modes is missing at Γ and rough near it.
The potential has no spins, and magnetic scattering is left out.

Wall time and hardware
The phonons, the pair distributions and the neutron spectra together, in the learned potential, for S5 (60 atoms in the cell): 90 s on one H100 and 20 CPU cores, both shared with up to five other calculations.
